# Phonons of Bi in DFT: Tl4Bi3Sb13

Calculated with VASP (r²SCAN+rVV10) and phonopy.

## The displacements

| Run | Atom | Displacement (Å) | Energy above the undisplaced cell (meV) | Restoring force over displacement (eV/Å²) | Electronic steps |
| --- | --- | --- | --- | --- | --- |
| 1 | Bi 1 | −0.0044 0.0179 0.0078 | 1.68 | 4.855 | 10 |
| 2 | Bi 1 | 0.0044 −0.0179 −0.0078 | 0.23 | 4.600 | 11 |

## The run that the report quotes

```
DAV:   4    -0.150440787864E+04   -0.34453E-02   -0.40826E-03  9496   0.697E-01    0.126E-01
DAV:   5    -0.150440819999E+04   -0.32135E-03   -0.10018E-03 10808   0.282E-01    0.272E-02
DAV:   6    -0.150440821217E+04   -0.12181E-04   -0.72053E-05  8976   0.980E-02    0.126E-02
DAV:   7    -0.150440821863E+04   -0.64568E-05   -0.29769E-05  9872   0.523E-02    0.693E-03
DAV:   8    -0.150440822568E+04   -0.70489E-05   -0.15623E-06  4440   0.207E-02    0.295E-03
DAV:   9    -0.150440822959E+04   -0.39150E-05   -0.55565E-07  4320   0.752E-03    0.894E-04
DAV:  10    -0.150440822944E+04    0.15112E-06   -0.41581E-07  4240   0.570E-03
   1 F= -.15044082E+04 E0= -.15043986E+04  d E =-.193511E-01
```

```
  FREE ENERGIE OF THE ION-ELECTRON SYSTEM (eV)
  ---------------------------------------------------
  free  energy   TOTEN  =     -1504.40822944 eV

  energy  without entropy=    -1504.38887832  energy(sigma->0) =    -1504.39855388
 POSITION                                       TOTAL-FORCE (eV/Angst)
 -----------------------------------------------------------------------------------
     -2.26859      3.93951     -2.79770         0.020487     -0.086182     -0.125195
     -4.52833      7.84330     -2.80553        -0.004598      0.011592     -0.084913
     -6.79250     11.76495     -2.80553         0.000573      0.000589     -0.083511
     -0.00000     13.07217      1.20677        -0.003109      0.001824     -0.085004
     -0.00000      7.84330     -2.80553         0.003816      0.003630     -0.088787
     -2.26417     11.76495     -2.80553        -0.000746     -0.000657     -0.085103
     -4.52833     15.68661     -2.80553        -0.001145      0.000768     -0.085110
      4.52833      7.84330     -2.80553         0.000701      0.001871     -0.085386
      2.26417     11.76495     -2.80553        -0.000690     -0.000260     -0.084292
     -6.79250      9.15052      1.20677         0.002654      0.003414     -0.089156
     -6.79250      3.92165     -2.80553        -0.003172      0.001573     -0.085505
      0.00000      5.22887      1.20677         0.001365      0.000466     -0.084704
     -2.26417      9.15052      1.20677        -0.004118      0.009967     -0.082272
     -0.00000      2.61444     -1.20677        -0.010389      0.008268      0.075937
     -2.26417      6.53609     -1.20677        -0.001863      0.053299      0.127668
     -4.52833     10.45774     -1.20677         0.001792     -0.000996      0.088414
     -4.52833      5.22887     -5.21906         0.001415     -0.003806      0.083882
      2.26417      6.53609     -1.20677         0.000210     -0.001977      0.083878
     -0.00000     10.45774     -1.20677        -0.000217     -0.001728      0.085475
     -2.26417     14.37939     -1.20677        -0.000883     -0.002621      0.086186
     -2.26417      9.15052     -5.21906         0.000213      0.000060      0.084665
     -4.52833     13.07218     -5.21906         0.000178     -0.000688      0.086600
      2.26417     14.37939     -1.20677         0.000594      0.000633      0.085076
      2.26417      9.15052     -5.21906        -0.002836      0.002627      0.091038
     -6.79250      6.53609     -1.20677        -0.000716     -0.000232      0.084436
     -9.05667     10.45774     -1.20677         0.000483     -0.001432      0.085681
 -----------------------------------------------------------------------------------
    total drift:                                0.000010     -0.000327     -0.000962
```

## Frequencies at the wave vectors that the supercell holds, in THz

(−0.077, −0.308, −0.154): 0.74 0.99 1.31 2.86 3.11 3.34

(−0.154, 0.385, −0.308): 1.07 1.58 1.67 2.99 3.17 3.30
